# A search for the easiest sulfiding for S1: Ba5Eu2Se4O16

Its self-consistent runs, the preliminary ones and those for corrections included. Energies and band edges depend on the cutoff and k-points, and different programs and functionals share no zero
| Program | Functional | Cutoff (eV) | Cell | Å³/atom | k-points | Energy (eV) | Pressure (GPa) | Largest force (eV/Å) |
| --- | --- | --- | --- | --- | --- | --- | --- | --- |
| VASP | r2scan+rvv10 (spin) | 500 | Ba2Eu4O8 | 16.607 | 11 | −300.25066 |  | 0.0608 |
| VASP | r2scan+rvv10 (spin) | 600 | Ba2Eu4O8 | 16.447 | 14 | −300.28848 | 0.026 | 0.0097 |
| VASP | r2scan+rvv10 (spin) | 500 | Ba2Eu4O8 | 16.447 | 23 | −300.20024 |  | 0.0220 |
| VASP | r2scan+rvv10 (spin) | 500 | Ba2Eu4O8 | 16.447 | 23 | −300.26245 |  | 0.0111 |
| VASP | r2scan+rvv10 (spin) | 500 | Ba2Eu4O8 | 16.447 | 23 | −300.26188 |  | 0.0174 |
| VASP | r2scan+rvv10 (spin) | 500 | Ba4Eu8O16 | 16.447 | 21 | −600.43251 |  | 0.0296 |
| VASP | r2scan+rvv10 (spin) | 500 | Ba2Eu4O8 | 16.447 | 28 | −300.26247 |  | 0.0108 |
| VASP | r2scan+rvv10 (spin) | 600 | Ba2Eu4O8 | 16.447 | 50 | −300.28732 | 0.038 | 0.0187 |
| VASP | r2scan+rvv10 (spin) | 500 | Ba2Se2O6 | 17.486 | 12 | −138.80840 |  | 0.0664 |
| VASP | r2scan+rvv10 | 600 | Ba2Se2O6 | 17.115 | 11 | −138.82769 | 0.032 | 0.0085 |
| VASP | r2scan+rvv10 | 600 | Ba2Se2O6 | 17.115 | 42 | −138.82789 | 0.005 | 0.0079 |
| VASP | r2scan+rvv10 | 600 | S1H2 | 650.000 | 1 | −14.82476 | −0.001 | 0.0001 |
| VASP | r2scan+rvv10 | 600 | O1H2 | 650.000 | 1 | −15.06425 | −0.002 | 0.0013 |
| VASP | r2scan+rvv10 | 600 | O1H2 | 650.000 | 1 | −15.06426 | −0.002 | 0.0012 |
| VASP | r2scan+rvv10 (spin) | 500 | Ba1Se1 | 36.534 | 8 | −46.29501 |  | 0.0000 |
| VASP | r2scan+rvv10 | 600 | Ba1Se1 | 36.180 | 8 | −46.29848 | −0.009 | 0.0000 |
| VASP | r2scan+rvv10 | 600 | Ba1Se1 | 36.180 | 20 | −46.30319 | −0.024 | 0.0000 |
| VASP | r2scan+rvv10 (spin) | 500 | Eu16O24 | 16.040 | 3 | −890.37423 |  | 0.0355 |
| VASP | r2scan+rvv10 (spin) | 600 | Eu16O24 | 15.909 | 4 | −890.46411 | 0.055 | 0.0063 |
| VASP | r2scan+rvv10 (spin) | 500 | Eu16O24 | 15.909 | 4 | −890.25140 |  | 0.0352 |
| VASP | r2scan+rvv10 (spin) | 500 | Eu16O24 | 15.909 | 4 | −890.38738 |  | 0.0070 |
| VASP | r2scan+rvv10 (spin) | 500 | Eu16O24 | 15.909 | 8 | −890.13632 |  | 0.0267 |
| VASP | r2scan+rvv10 (spin) | 600 | Eu16O24 | 15.909 | 11 | −890.46225 | 0.140 | 0.0058 |
| VASP | r2scan+rvv10 (spin) | 500 | Ba4S4O16 | 14.519 | 8 | −293.02377 |  | 0.1234 |
| VASP | r2scan+rvv10 | 600 | Ba4S4O16 | 14.210 | 6 | −293.16511 | −0.047 | 0.0299 |
| VASP | r2scan+rvv10 | 600 | Ba4S4O16 | 14.210 | 20 | −293.16619 | −0.089 | 0.0283 |
| VASP | r2scan+rvv10 (spin) | 500 | Eu4Se3O4 | 19.524 | 10 | −250.24890 |  | 0.1888 |
| VASP | r2scan+rvv10 (spin) | 600 | Eu4Se3O4 | 19.178 | 15 | −250.41375 | 0.073 | 0.0034 |
| VASP | r2scan+rvv10 (spin) | 500 | Eu4Se3O4 | 19.178 | 28 | −250.24314 |  | 0.1231 |
| VASP | r2scan+rvv10 (spin) | 500 | Eu4Se3O4 | 19.178 | 28 | −250.21422 |  | 0.1381 |
| VASP | r2scan+rvv10 (spin) | 500 | Eu4Se3O4 | 19.178 | 28 | −250.26382 |  | 0.1335 |
| VASP | r2scan+rvv10 (spin) | 500 | Eu4Se3O4 | 19.178 | 28 | −250.15746 |  | 0.1402 |
| VASP | r2scan+rvv10 (spin) | 500 | Eu8Se6O8 | 19.178 | 18 | −500.53087 |  | 0.1389 |
| VASP | r2scan+rvv10 (spin) | 500 | Eu8Se6O8 | 19.178 | 28 | −500.48168 |  | 0.1241 |
| VASP | r2scan+rvv10 (spin) | 500 | Eu4Se3O4 | 19.178 | 34 | −250.21263 |  | 0.1325 |
| VASP | r2scan+rvv10 (spin) | 600 | Eu4Se3O4 | 19.178 | 56 | −250.29032 | −0.075 | 0.1320 |
| VASP | r2scan+rvv10 (spin) | 500 | Ba4S4O16 | 14.245 | 8 | −292.50017 |  | 0.1461 |
| VASP | r2scan+rvv10 | 600 | Ba4S4O16 | 14.215 | 6 | −293.16480 | −0.047 | 0.0307 |
| VASP | r2scan+rvv10 | 600 | Ba4S4O16 | 14.214 | 6 | −293.16571 | 0.005 | 0.0033 |
| VASP | r2scan+rvv10 | 600 | Ba4S4O16 | 14.214 | 20 | −293.16638 | −0.066 | 0.0034 |

Further known sources of error: forms, sites, paths or phases that the search missed.
